# Phonons of YPo in DFT: Y2Ta2Po

Calculated with VASP (r²SCAN+rVV10) and phonopy.

## The displacements

| Run | Atom | Displacement (Å) | Energy above the undisplaced cell (meV) | Restoring force over displacement (eV/Å²) | Electronic steps |
| --- | --- | --- | --- | --- | --- |
| 1 | Y 1 | 0.0090 −0.0155 0.0089 | 0.99 | 4.527 | 13 |
| 2 | Po 17 | 0.0090 −0.0155 0.0089 | 0.94 | 5.346 | 18 |
| 3 | Y 1 | −0.0090 0.0155 −0.0089 | 0.79 | 4.486 | 13 |
| 4 | Po 17 | −0.0090 0.0155 −0.0089 | 1.16 | 5.353 | 13 |

## The run that the report quotes

```
DAV:  12    -0.129932836662E+04    0.78878E-04   -0.33741E-04 15928   0.730E-02    0.233E-01
DAV:  13    -0.129932839904E+04   -0.32419E-04   -0.28926E-05 15440   0.329E-02    0.254E-01
DAV:  14    -0.129932839760E+04    0.14431E-05   -0.13580E-06  7168   0.119E-02    0.251E-01
DAV:  15    -0.129932827334E+04    0.12426E-03   -0.23126E-04 14672   0.125E-01    0.189E-01
DAV:  16    -0.129932824762E+04    0.25717E-04   -0.16453E-04 15680   0.100E-01    0.129E-01
DAV:  17    -0.129932825448E+04   -0.68521E-05   -0.35724E-05 15800   0.389E-02    0.128E-01
DAV:  18    -0.129932825401E+04    0.46217E-06   -0.11830E-06  6672   0.949E-03
   1 F= -.12993283E+04 E0= -.12992084E+04  d E =-.239673E+00
```

```
  FREE ENERGIE OF THE ION-ELECTRON SYSTEM (eV)
  ---------------------------------------------------
  free  energy   TOTEN  =     -1299.32825401 eV

  energy  without entropy=    -1299.08858125  energy(sigma->0) =    -1299.20841763
 POSITION                                       TOTAL-FORCE (eV/Angst)
 -----------------------------------------------------------------------------------
     -0.00000     -7.24048     -6.24166        -0.000484     -0.006196     -0.005568
      4.18029    -14.48097      2.08055        -0.000277      0.001940      0.000277
     -0.00000     -7.24048      2.08055         0.000106      0.001860      0.001909
      6.27044    -10.86073     -6.24166         0.022214     -0.010290      0.019340
      2.09015    -10.86073      2.08055        -0.007895     -0.001571      0.007107
      6.27044    -10.86073      2.08055        -0.001366      0.002003      0.000855
      4.18029     -7.24048      2.08055        -0.000631      0.002441     -0.000710
      2.09015     -3.62024      2.08055         0.001025      0.002698      0.001778
     -0.00000     -7.24048     -2.08055         0.000172     -0.025871      0.021796
      4.18029     -7.24048     -2.08055         0.000012      0.001503      0.000796
     -0.00000     -7.24048      6.24166        -0.001153      0.003408     -0.000293
      6.27044    -10.86073     -2.08055         0.006824     -0.001603     -0.004833
      2.09015     -3.62024     -2.08055         0.007779      0.006905      0.007230
      6.27044    -10.86073      6.24166        -0.000441      0.000845      0.000687
      4.18029    -14.48097     -2.08055        -0.000397      0.002784      0.000458
      2.09015    -10.86073     -2.08055         0.000636      0.002954      0.000817
      0.00895     -4.84249     -4.15219        -0.044379      0.075720     -0.057640
      4.18029    -12.06747      4.16111         0.005585     -0.003015     -0.001255
     -0.00000     -4.82699      4.16111         0.000284     -0.003104     -0.000572
      6.27044    -15.68772      4.16111         0.005424     -0.006885      0.000427
      2.09015     -8.44723      4.16111        -0.002952     -0.005745     -0.001724
      6.27044    -15.68772     -4.16111         0.001339     -0.005197     -0.001760
      4.18029    -12.06747     -4.16111         0.002162     -0.003100     -0.001420
      2.09015     -8.44723     -4.16111         0.002391     -0.008676     -0.003216
     -0.00000     -4.82699      0.00000        -0.000339      0.000894      0.002009
      4.18029     -4.82699     -0.00000         0.003020     -0.002327      0.003047
     -0.00000    -12.06747      0.00000        -0.000438     -0.001072      0.003216
      6.27044     -8.44723     -0.00000        -0.001046     -0.004970     -0.001124
      2.09015    -15.68772      0.00000         0.000638     -0.002717      0.002013
      6.27044    -15.68772     -0.00000        -0.001007     -0.007334      0.002818
      4.18029    -12.06747     -0.00000         0.000360     -0.000779      0.001611
      2.09015     -8.44723     -0.00000         0.002833     -0.005501      0.001924
 -----------------------------------------------------------------------------------
    total drift:                               -0.000417      0.003641     -0.002765
```

## Frequencies at the wave vectors that the supercell holds, in THz

(0.500, −0.250, 0.000): 1.08 2.43 2.57 3.52 4.07 4.28

(−0.000, 0.500, −0.500): 1.19 1.78 2.42 3.59 3.87 4.49

(−0.250, −0.125, −0.250): 1.25 1.69 2.59 3.50 3.81 4.34

(0.000, 0.500, 0.000): 1.33 2.40 2.60 3.47 4.09 4.33

(0.500, 0.250, 0.500): 1.67 1.73 2.55 2.96 4.29 4.38

(0.000, 0.000, 0.500): 2.14 2.17 3.14 3.50 3.54 5.10

Further known sources of error: the electrons' incomplete convergence; the form of the fit or interpolation.
